# Searches of neighbouring compositions: RbMg2Tl4HgI10

DFT here is VASP in r²SCAN+rVV10. “The potential” is a learned interatomic potential.

RbMg2Tl5HgI11, as DFT relaxed it:
P1; a 9.030, b 11.036, c 16.520, α 92.6, β 100.6, γ 90.1
Rb 0.166 0.006 0.301
Rb 0.676 0.506 0.307
Mg 0.601 0.146 0.068
Mg 0.341 0.826 0.548
Mg 0.105 0.660 0.069
Mg 0.843 0.326 0.554
Tl 0.675 0.073 0.338
Tl 0.310 0.083 0.756
Tl 0.807 0.087 0.760
Tl 0.692 0.786 0.124
Tl 0.349 0.324 0.544
Tl 0.171 0.576 0.336
Tl 0.816 0.594 0.759
Tl 0.307 0.607 0.763
Tl 0.197 0.289 0.132
Tl 0.853 0.823 0.543
Hg 0.918 0.276 0.936
Hg 0.701 0.431 0.936
I 0.382 0.299 0.334
I 0.532 0.345 0.750
I 0.666 0.122 0.551
I 0.612 0.029 0.922
I 0.619 0.670 0.919
I 0.495 0.374 0.053
I 0.164 0.027 0.537
I 0.424 0.019 0.152
I 0.462 0.812 0.409
I 0.546 0.837 0.692
I 0.859 0.172 0.183
I 0.882 0.798 0.332
I 0.037 0.845 0.747
I 0.167 0.622 0.548
I 0.123 0.544 0.923
I 0.156 0.129 0.930
I 0.002 0.885 0.069
I 0.666 0.527 0.541
I 0.919 0.522 0.144
I 0.965 0.312 0.415
I 0.042 0.334 0.700
I 0.364 0.649 0.183
Rb has 6 or 7 I at 3.57–4.01 Å; Mg has 4 I at 2.65–2.77 Å; Tl has 6 to 8 I at 3.29–4.11 Å; Hg has 1 or 3 I at 2.71–3.26 Å.

The relaxation of RbMg2Tl5HgI11 on the coarser k-mesh, printed by the script:
step    energy/eV  volume/Å³  force/(eV/Å)  pressure/GPa  cycles
   1  -1242.69588   1580.189        0.2874         0.483      14
   2  -1242.73278   1612.001        0.2851         0.159      24
   3  -1242.80348   1611.636        0.1308         0.085      23
   4  -1242.83146   1613.239        0.0965        -0.005      22
   5  -1242.83429   1617.308        0.0526        -0.028      15
   6  -1242.83528   1618.294        0.0477        -0.027      19
   7   -1242.8362   1616.276          0.09         -0.01      19
   8  -1242.83697   1615.387         0.025        -0.006      18
   9  -1242.48649   1615.386        0.1959         0.083      21
  10  -1242.46106   1647.902         0.193        -0.191       5
  11   -1242.5551   1615.202        0.0935          0.05      19
  12  -1242.58921     1616.2        0.0241          0.03      21

VASP's OSZICAR for RbMg2Tl5HgI11, on the final 3×2×2 k-mesh:
       N       E                     dE             d eps       ncg     rms          rms(c)
DAV:   1    -0.124278007729E+04   -0.12428E+04   -0.98369E+00  5550   0.173E+01    0.978E+00
DAV:   2    -0.124271017770E+04    0.69900E-01   -0.25665E+00  6000   0.647E+00    0.104E+01
DAV:   3    -0.124268783704E+04    0.22341E-01   -0.21374E-01  6915   0.160E+00    0.122E+01
DAV:   4    -0.124270311025E+04   -0.15273E-01   -0.34223E-02  6405   0.751E-01    0.192E+01
DAV:   5    -0.124259610541E+04    0.10700E+00   -0.14911E-01  5280   0.242E+00    0.132E+01
DAV:   6    -0.124259637160E+04   -0.26618E-03   -0.22791E-01  6210   0.150E+00    0.156E+01
DAV:   7    -0.124260867763E+04   -0.12306E-01   -0.47730E-02  6705   0.610E-01    0.290E+01
DAV:   8    -0.124260576262E+04    0.29150E-02   -0.84931E-03  6105   0.231E-01    0.275E+01
DAV:   9    -0.124260508250E+04    0.68012E-03   -0.15624E-03  6330   0.112E-01    0.298E+01
DAV:  10    -0.124259476797E+04    0.10315E-01   -0.16001E-02  6465   0.283E-01    0.176E+01
DAV:  11    -0.124258900462E+04    0.57634E-02   -0.32969E-02  6675   0.551E-01    0.450E+00
DAV:  12    -0.124259000187E+04   -0.99725E-03   -0.10396E-02  6555   0.285E-01    0.905E-01
DAV:  13    -0.124259070362E+04   -0.70175E-03   -0.43604E-03  5655   0.159E-01    0.263E+00
DAV:  14    -0.124258995570E+04    0.74793E-03   -0.63912E-04  5775   0.110E-01    0.198E+00
DAV:  15    -0.124258915648E+04    0.79922E-03   -0.15818E-03  5430   0.204E-01    0.124E+00
DAV:  16    -0.124258921657E+04   -0.60094E-04   -0.19129E-03  5760   0.115E-01    0.461E-01
DAV:  17    -0.124258922296E+04   -0.63905E-05   -0.20879E-04  5460   0.453E-02    0.388E-01
DAV:  18    -0.124258920776E+04    0.15203E-04   -0.15617E-05  3090   0.178E-02    0.398E-01
DAV:  19    -0.124258920941E+04   -0.16496E-05   -0.64151E-05  4515   0.339E-02
   1 F= -.12425892E+04 E0= -.12425892E+04  d E =-.665255E-29

The lowest states of the two searches for Rb2Mg3Tl7Hg2I17, in the potential:
group  atoms  Å³/atom  meV/atom
P1        62    40.20       0.0
P1        62    40.13       0.5
P1        62    40.14       0.8
P1        62    40.05       1.3
P1        62    40.32       1.3
P1        62    40.58       1.5
P1        31    40.71       6.0
P1        31    40.99       6.6
P1        62    40.73       6.9
P1        31    40.88       7.6
P1        62    41.10       8.0
P1        62    40.63       8.4

The lowest of them:
P1; a 10.504, b 13.205, c 18.039, α 85.8, β 89.4, γ 87.2
Rb 0.691 0.865 0.493
Rb 0.134 0.232 0.950
Rb 0.922 0.628 0.010
Rb 0.164 0.787 0.556
Mg 0.000 0.620 0.769
Mg 0.205 0.441 0.180
Mg 0.996 0.094 0.743
Mg 0.894 0.862 0.273
Mg 0.475 0.496 0.914
Mg 0.308 0.056 0.405
Tl 0.787 0.167 0.546
Tl 0.478 0.946 0.208
Tl 0.527 0.616 0.624
Tl 0.444 0.353 0.403
Tl 0.447 0.692 0.091
Tl 0.539 0.073 0.893
Tl 0.851 0.530 0.273
Tl 0.730 0.337 0.767
Tl 0.621 0.301 0.169
Tl 0.333 0.793 0.821
Tl 0.349 0.246 0.666
Tl 0.265 0.633 0.343
Tl 0.709 0.856 0.756
Tl 0.996 0.179 0.273
Hg 0.053 0.918 0.038
Hg 0.777 0.468 0.475
Hg 0.807 0.920 0.033
Hg 0.015 0.477 0.506
I 0.272 0.610 0.959
I 0.060 0.069 0.443
I 0.599 0.616 0.421
I 0.611 0.372 0.587
I 0.619 0.112 0.712
I 0.304 0.942 0.014
I 0.266 0.509 0.524
I 0.335 0.321 0.084
I 0.637 0.815 0.950
I 0.642 0.083 0.075
I 0.994 0.276 0.659
I 0.962 0.732 0.393
I 0.999 0.793 0.846
I 0.960 0.382 0.130
I 0.247 0.603 0.724
I 0.463 0.500 0.235
I 0.868 0.112 0.876
I 0.748 0.762 0.178
I 0.129 0.401 0.330
I 0.864 0.654 0.638
I 0.105 0.947 0.214
I 0.242 0.062 0.789
I 0.640 0.492 0.029
I 0.608 0.602 0.804
I 0.456 0.857 0.640
I 0.364 0.164 0.276
I 0.752 0.308 0.364
I 0.422 0.321 0.852
I 0.458 0.125 0.509
I 0.383 0.858 0.394
I 0.133 0.649 0.168
I 0.962 0.454 0.862
I 0.728 0.013 0.313
I 0.939 0.957 0.644
Rb has 5 or 8 I at 3.52–4.22 Å; Mg has 4 or 5 I at 2.69–3.06 Å; Tl has 6 to 8 I at 3.27–3.97 Å; Hg has 1 or 3 I at 2.70–3.31 Å.

The lowest of them:
P1; a 12.443, b 13.640, c 13.964, α 61.4, β 65.3, γ 87.7
Rb 0.366 0.379 0.905
Rb 0.528 0.691 0.122
Mg 0.731 0.953 0.716
Mg 0.855 0.810 0.220
Mg 0.734 0.361 0.976
Mg 0.256 0.972 0.369
Mg 0.122 0.309 0.786
Mg 0.230 0.612 0.026
Tl 0.220 0.944 0.096
Tl 0.778 0.074 0.939
Tl 0.099 0.611 0.509
Tl 0.860 0.061 0.330
Tl 0.095 0.010 0.680
Tl 0.911 0.413 0.402
Tl 0.963 0.600 0.901
Tl 0.436 0.774 0.536
Tl 0.384 0.333 0.234
Tl 0.419 0.029 0.687
Hg 0.712 0.295 0.710
Hg 0.547 0.444 0.486
I 0.066 0.424 0.122
I 0.637 0.879 0.612
I 0.361 0.826 0.295
I 0.311 0.209 0.801
I 0.546 0.209 0.046
I 0.595 0.557 0.584
I 0.918 0.244 0.008
I 0.924 0.122 0.523
I 0.790 0.619 0.229
I 0.462 0.582 0.954
I 0.029 0.280 0.657
I 0.182 0.127 0.210
I 0.537 0.986 0.881
I 0.021 0.956 0.983
I 0.821 0.833 0.878
I 0.949 0.812 0.364
I 0.819 0.542 0.751
I 0.391 0.063 0.431
I 0.365 0.458 0.422
I 0.181 0.648 0.212
I 0.680 0.932 0.255
I 0.648 0.261 0.483
I 0.667 0.425 0.145
I 0.203 0.525 0.723
I 0.070 0.825 0.586
I 0.224 0.774 0.817
Rb has 7 or 8 I at 3.49–4.02 Å; Mg has 4 I at 2.66–2.80 Å; Tl has 5 to 8 I at 3.27–4.01 Å; Hg has 3 or 7 I at 2.71–4.35 Å.

The lowest states of the two searches for RbMg2Tl5HgI11, in the potential:
group  atoms  Å³/atom  meV/atom
P1        40    39.51       0.0
P1        40    39.59       0.8
P1        40    39.59       0.9
P1        40    39.69       0.9
P1        40    39.65       0.9
P1        40    39.38       1.0
Cm        40    37.98       5.6
Pm        40    38.10       5.8
Cm        40    37.87       6.3
Cm        40    37.84       6.5
Cm        40    38.03       6.9
Cm        40    37.94       6.9

The lowest of them:
P1; a 8.977, b 10.946, c 16.401, α 92.4, β 101.1, γ 90.1
Rb 0.164 0.008 0.302
Rb 0.679 0.505 0.309
Mg 0.603 0.145 0.068
Mg 0.342 0.826 0.548
Mg 0.102 0.664 0.069
Mg 0.843 0.325 0.556
Tl 0.676 0.074 0.338
Tl 0.313 0.083 0.758
Tl 0.810 0.082 0.761
Tl 0.687 0.784 0.121
Tl 0.348 0.324 0.544
Tl 0.169 0.578 0.335
Tl 0.820 0.594 0.758
Tl 0.313 0.608 0.765
Tl 0.198 0.296 0.133
Tl 0.850 0.822 0.542
Hg 0.924 0.279 0.933
Hg 0.700 0.426 0.932
I 0.379 0.300 0.334
I 0.530 0.345 0.750
I 0.664 0.121 0.552
I 0.613 0.025 0.923
I 0.631 0.669 0.917
I 0.492 0.372 0.044
I 0.163 0.026 0.537
I 0.425 0.021 0.154
I 0.459 0.811 0.407
I 0.548 0.835 0.692
I 0.858 0.179 0.186
I 0.876 0.799 0.331
I 0.037 0.844 0.744
I 0.167 0.621 0.549
I 0.123 0.550 0.923
I 0.154 0.123 0.930
I 0.002 0.890 0.077
I 0.663 0.526 0.541
I 0.915 0.524 0.144
I 0.967 0.312 0.417
I 0.043 0.332 0.703
I 0.364 0.641 0.182
Rb has 6 or 7 I at 3.55–3.87 Å; Mg has 4 I at 2.64–2.75 Å; Tl has 6 to 8 I at 3.28–4.13 Å; Hg has 1 or 3 I at 2.68–3.17 Å.

The lowest states of the two searches for RbMg3Tl6Hg2I15, in the potential:
group  atoms  Å³/atom  meV/atom
P1        54    37.79       0.0
P1        54    37.76       0.5
P1        54    37.82       1.9
P1        54    37.75       2.2
P1        54    37.88       2.3
P1        54    37.81       2.6
P1        54    37.80       2.6
P1        54    37.89       3.4
P1        54    37.94       4.0
P1        54    37.89       4.0
P1        54    37.98       4.8
P1        54    38.26       8.6

The lowest of them:
P1; a 10.438, b 12.801, c 16.630, α 112.6, β 95.5, γ 90.0
Rb 0.331 0.585 0.168
Rb 0.321 0.085 0.163
Mg 0.833 0.089 0.673
Mg 0.495 0.251 0.999
Mg 0.501 0.749 0.001
Mg 0.156 0.916 0.338
Mg 0.157 0.424 0.337
Mg 0.837 0.591 0.668
Tl 0.072 0.197 0.934
Tl 0.167 0.553 0.835
Tl 0.831 0.209 0.163
Tl 0.928 0.794 0.073
Tl 0.717 0.935 0.865
Tl 0.733 0.887 0.262
Tl 0.406 0.556 0.598
Tl 0.504 0.143 0.492
Tl 0.586 0.438 0.401
Tl 0.494 0.868 0.509
Tl 0.255 0.127 0.745
Tl 0.952 0.244 0.480
Hg 0.773 0.448 0.889
Hg 0.562 0.399 0.786
Hg 0.096 0.778 0.556
Hg 0.890 0.723 0.449
I 0.583 0.094 0.709
I 0.523 0.340 0.177
I 0.744 0.232 0.962
I 0.980 0.283 0.728
I 0.971 0.961 0.745
I 0.360 0.051 0.927
I 0.352 0.384 0.934
I 0.795 0.003 0.494
I 0.992 0.007 0.008
I 0.996 0.501 0.994
I 0.254 0.768 0.042
I 0.191 0.022 0.515
I 0.406 0.899 0.300
I 0.634 0.952 0.075
I 0.639 0.628 0.078
I 0.021 0.717 0.260
I 0.020 0.047 0.268
I 0.474 0.675 0.824
I 0.666 0.674 0.343
I 0.662 0.169 0.336
I 0.910 0.434 0.374
I 0.872 0.682 0.845
I 0.078 0.544 0.621
I 0.308 0.617 0.402
I 0.293 0.295 0.409
I 0.693 0.392 0.595
I 0.683 0.723 0.610
I 0.129 0.338 0.160
I 0.344 0.340 0.673
I 0.316 0.834 0.665
Rb has 10 I at 3.73–4.22 Å; Mg has 4 I at 2.69–2.74 Å; Tl has 7 to 9 I at 3.26–4.09 Å; Hg has 1 I at 2.69–2.71 Å.

The lowest states of the two searches for Rb2Mg3Tl6HgI15, in the potential:
group  atoms  Å³/atom  meV/atom
P1        54    38.15       0.0
P1        54    38.27       1.9
P1        54    38.23       3.2
P1        54    38.37       3.6
P1        54    38.18       3.7
P1        54    38.17       3.7
P1        54    38.22       3.9
P1        54    38.34       3.9
P1        54    38.36       4.0
P1        54    38.34       4.2
P1        54    38.34       4.4
P1        54    38.38       4.9

The lowest of them:
P1; a 10.465, b 12.885, c 16.643, α 112.6, β 95.6, γ 90.0
Rb 0.510 0.256 0.007
Rb 0.177 0.424 0.338
Rb 0.840 0.088 0.670
Rb 0.821 0.582 0.657
Mg 0.675 0.427 0.840
Mg 0.348 0.597 0.172
Mg 0.347 0.081 0.175
Mg 0.002 0.248 0.502
Mg 0.003 0.756 0.502
Mg 0.677 0.919 0.839
Tl 0.012 0.155 0.010
Tl 0.008 0.867 0.009
Tl 0.104 0.445 0.907
Tl 0.917 0.546 0.105
Tl 0.236 0.931 0.367
Tl 0.682 0.543 0.335
Tl 0.775 0.139 0.246
Tl 0.581 0.197 0.435
Tl 0.352 0.475 0.653
Tl 0.340 0.195 0.671
Tl 0.439 0.778 0.573
Tl 0.246 0.905 0.768
Hg 0.405 0.729 0.956
Hg 0.614 0.780 0.061
I 0.196 0.723 0.109
I 0.209 0.397 0.102
I 0.985 0.671 0.327
I 0.428 0.436 0.876
I 0.814 0.297 0.908
I 0.826 0.617 0.899
I 0.036 0.350 0.680
I 0.591 0.561 0.130
I 0.851 0.339 0.173
I 0.170 0.172 0.838
I 0.871 0.380 0.432
I 0.865 0.052 0.432
I 0.642 0.333 0.663
I 0.098 0.099 0.211
I 0.486 0.958 0.248
I 0.483 0.281 0.241
I 0.711 0.016 0.016
I 0.252 0.236 0.466
I 0.497 0.009 0.512
I 0.836 0.835 0.166
I 0.538 0.051 0.772
I 0.535 0.724 0.767
I 0.312 0.005 0.997
I 0.759 0.777 0.542
I 0.140 0.633 0.579
I 0.144 0.954 0.577
I 0.379 0.677 0.349
I 0.923 0.894 0.800
I 0.186 0.675 0.844
I 0.507 0.504 0.502
Rb has 9 or 10 I at 3.72–4.18 Å; Mg has 4 I at 2.68–2.73 Å; Tl has 5 to 8 I at 3.26–3.91 Å; Hg has 1 I at 2.69–2.71 Å.

The lowest states of the two searches for RbMg2Tl3HgI9, in the potential:
group  atoms  Å³/atom  meV/atom
P1        32    39.48       0.0
P1        32    39.38       0.2
P1        32    38.16       0.7
P1        32    38.54       1.6
P1        32    37.71       2.6
P1        32    38.19       2.7
P1        32    38.41       2.9
P1        64    38.34       3.3
P1        32    39.68       4.6
P1        32    39.52       4.7
P1        32    39.64       6.0
P1        64    40.17       6.5

The lowest of them:
P1; a 10.402, b 10.408, c 11.757, α 92.8, β 96.4, γ 90.2
Rb 0.977 0.689 0.472
Rb 0.383 0.310 0.798
Mg 0.390 0.484 0.464
Mg 0.840 0.525 0.917
Mg 0.022 0.087 0.503
Mg 0.437 0.978 0.047
Tl 0.588 0.499 0.174
Tl 0.366 0.875 0.431
Tl 0.586 0.768 0.683
Tl 0.674 0.210 0.362
Tl 0.088 0.321 0.201
Tl 0.825 0.907 0.060
Hg 0.904 0.171 0.866
Hg 0.055 0.974 0.888
I 0.285 0.605 0.639
I 0.647 0.548 0.468
I 0.087 0.411 0.923
I 0.893 0.607 0.154
I 0.741 0.333 0.744
I 0.896 0.726 0.780
I 0.279 0.596 0.274
I 0.387 0.226 0.478
I 0.789 0.986 0.543
I 0.571 0.012 0.865
I 0.574 0.608 0.919
I 0.984 0.339 0.475
I 0.378 0.222 0.108
I 0.082 0.969 0.301
I 0.786 0.234 0.098
I 0.234 0.810 0.992
I 0.198 0.996 0.668
I 0.583 0.880 0.229
Rb has 8 or 9 I at 3.65–4.35 Å; Mg has 4 or 5 I at 2.68–2.90 Å; Tl has 6 or 7 I at 3.25–3.96 Å; Hg has 3 I at 2.74–3.19 Å.
